# Powder patterns and thermal motion: Ce2CuSi3S9F, polymorph S76

DFT here is VASP in r²SCAN+rVV10.

The nominal charges in Ce2CuSi3S9F are Ce +3, Cu +1, Si +4, S -2 and F -1.

Conventional cell of polymorph S76 at 300 K, from DFT's static cell and the learned potential's expansion by zero-point and thermal motion together
| Space group | a (Å) | b | c | α (°) | β | γ |
| --- | --- | --- | --- | --- | --- | --- |
| P1 | 5.575 | 6.388 | 10.319 | 89.6 | 103.7 | 91.8 |

Its highest X-ray peaks from 2θ = 3.1° to 70°, simulated for a wavelength of 1.5406 Å and lines 0.12° wide, each given by the reflection that adds the most at its top, and how far the learned potential's own cell would shift that
| h k l | d (Å) | 2θ (°) | Peak's height (highest = 100) | Shift in 2θ (°) |
| --- | --- | --- | --- | --- |
| 0 0 1 | 10.024 | 8.81 | 69 | −0.01 |
| 1 0 −1 | 5.320 | 16.65 | 53 | 0.12 |
| −1 1 1 | 4.149 | 21.40 | 43 | 0.11 |
| 1 1 0 | 4.067 | 21.83 | 41 | 0.14 |
| 0 1 −2 | 3.943 | 22.53 | 100 | −0.06 |
| 2 0 −1 | 2.785 | 32.12 | 90 | 0.26 |

Mean square displacements in S76 at 300 K, in the learned potential (Å²)
| F | Si | S | Cu | Ce |
| --- | --- | --- | --- | --- |
| 0.0229 | 0.0102 | 0.0154 | 0.0189 | 0.0141 |

Limits and warnings
Texture, absorption, anomalous scattering and diffuse scattering are left out.
The neutron pattern is the nuclei's alone, with no magnetic lines.
For Cu in S76 41% of the rms force isn't harmonic at 300 K, so that element's motion is rough from there.
No separate long-range electric term is added to the phonons, so the splitting of longitudinal from transverse optical modes is missing at Γ and rough near it.


DFT did not finish relaxing S76, so its peaks' angles, and their shifts in the learned potential's cell, are for a cell that isn't
  at DFT's minimum.